# A search for non-collinear orders for Fe3O4: Fe5Pd4O2F14

Its self-consistent runs, the preliminary ones and those for corrections included. Energies and band edges depend on the cutoff and k-points, and different programs and functionals share no zero. A gap that is reported also takes in k-points off these meshes. Identical rows are listed once. This build of our DFT code has its own zero of energy, so its totals and levels can't be compared with an earlier build's, and its gaps can differ too
| Program | Functional | Cutoff (eV) | Cell | Å³/atom | k-points | Energy (eV) | Band edges on its mesh (eV) | Pressure (GPa) | Largest force (eV/Å) |
| --- | --- | --- | --- | --- | --- | --- | --- | --- | --- |
| Our DFT code | r2scan+rvv10 (spin) | 420 | Fe6O8 | 10.694 | 10 | −124.54825 |  | −6.565 | 0.5506 |
| Our DFT code | r2scan+rvv10 (spin) | 420 | Fe6O8 | 10.694 | 10 | −123.22985 |  | −0.149 | 0.0438 |
| Our DFT code | r2scan+rvv10 (spin) | 420 | Fe6O8 | 10.694 | 27 | −123.84708 | −3.1706 −2.9766 | −3.073 | 0.4916 |
| Our DFT code | r2scan+rvv10 (spin) | 420 | Fe6O8 | 10.694 | 27 | −123.78582 |  | −2.853 | 0.5251 |
| Our DFT code | r2scan+rvv10 (spin) | 420 | Fe12O16 | 10.694 | 22 | −247.96835 |  | −3.600 | 0.3884 |
| Our DFT code | r2scan+rvv10 (spin) | 420 | Fe12O16 | 10.694 | 26 | −247.46802 |  | −2.841 | 0.3970 |
| Our DFT code | r2scan+rvv10 (spin) | 420 | Fe12O16 | 10.694 | 10 | −248.12313 |  | −4.219 | 0.4459 |
| Our DFT code | r2scan+rvv10 (spin) | 420 | Fe12O16 | 10.694 | 10 | −247.35247 |  | −2.579 | 0.5849 |
| Our DFT code | r2scan+rvv10 (spin) | 420 | Fe12O16 | 10.694 | 22 | −247.63038 |  | −2.646 | 0.4753 |
| Our DFT code | r2scan+rvv10 (spin) | 420 | Fe12O16 | 10.694 | 10 | −247.94181 |  | −4.226 | 0.7279 |
| Our DFT code | r2scan+rvv10 (spin) | 420 | Fe12O16 | 10.694 | 10 | −247.94178 |  | −4.235 | 0.7151 |
| Our DFT code | r2scan+rvv10 (spin) | 420 | Fe12O16 | 10.694 | 10 | −247.31074 |  | −2.522 | 0.7866 |
| Our DFT code | r2scan+rvv10 (spin) | 420 | Fe12O16 | 10.694 | 10 | −247.31074 |  | −2.522 | 0.7867 |
| Our DFT code | r2scan+rvv10 (spin) | 420 | Fe6O8 | 10.694 | 10 | −123.96887 |  | −3.467 | 0.4789 |
